# A search for the first reaction for F1-1: RbMg2Tl4HgI10

Its self-consistent runs, the preliminary ones and those for corrections included. Energies and band edges depend on the cutoff and k-points, and different programs and functionals share no zero
| Program | Functional | Cutoff (eV) | Cell | Å³/atom | k-points | Energy (eV) | Pressure (GPa) | Largest force (eV/Å) |
| --- | --- | --- | --- | --- | --- | --- | --- | --- |
| VASP | r2scan+rvv10 (spin) | 500 | Hg2I2 | 38.047 | 8 | −147.15864 |  | 0.0830 |
| VASP | r2scan+rvv10 | 600 | Hg2I2 | 35.786 | 6 | −147.21020 | −0.031 | 0.0011 |
| VASP | r2scan+rvv10 | 600 | Hg2I2 | 35.786 | 20 | −147.23502 | −0.047 | 0.0336 |
| VASP | r2scan+rvv10 (spin) | 500 | Rb4Mg4I12 | 38.089 | 5 | −400.24594 |  | 0.0446 |
| VASP | r2scan+rvv10 | 600 | Rb4Mg4I12 | 37.175 | 4 | −400.28559 | 0.005 | 0.0042 |
| VASP | r2scan+rvv10 | 600 | Rb4Mg4I12 | 37.175 | 14 | −400.29564 | −0.006 | 0.0042 |
| VASP | r2scan+rvv10 (spin) | 500 | Tl8Mg2I12 | 38.401 | 4 | −739.97210 |  | 0.0700 |
| VASP | r2scan+rvv10 | 600 | Tl8Mg2I12 | 36.586 | 3 | −740.09850 | 0.022 | 0.0115 |
| VASP | r2scan+rvv10 | 600 | Tl8Mg2I12 | 36.586 | 9 | −740.14192 | −0.019 | 0.0382 |
| VASP | r2scan+rvv10 (spin) | 500 | Tl8Hg2I12 | 38.517 | 4 | −824.30363 |  | 0.1247 |
| VASP | r2scan+rvv10 | 600 | Tl8Hg2I12 | 37.020 | 3 | −824.35191 | 0.046 | 0.0300 |
| VASP | r2scan+rvv10 | 600 | Tl8Hg2I12 | 37.020 | 9 | −824.46709 | −0.034 | 0.0421 |
| VASP | r2scan+rvv10 (spin) | 500 | Rb8Mg2I12 | 44.850 | 4 | −461.84681 |  | 0.0264 |
| VASP | r2scan+rvv10 | 600 | Rb8Mg2I12 | 43.267 | 2 | −461.90608 | 0.022 | 0.0085 |
| VASP | r2scan+rvv10 | 600 | Rb8Mg2I12 | 43.267 | 6 | −461.91728 | 0.013 | 0.0071 |
| VASP | r2scan+rvv10 (spin) | 500 | Mg4Tl4I12 | 36.178 | 5 | −539.10993 |  | 0.0455 |
| VASP | r2scan+rvv10 | 600 | Mg4Tl4I12 | 35.036 | 4 | −539.16851 | 0.041 | 0.0116 |
| VASP | r2scan+rvv10 | 600 | Mg4Tl4I12 | 35.036 | 14 | −539.17511 | 0.021 | 0.0189 |
| VASP | r2scan+rvv10 (spin) | 500 | Hg4Pt1 | 25.220 | 7 | −246.38023 |  | 0.0000 |
| VASP | r2scan+rvv10 | 600 | Hg4Pt1 | 24.099 | 8 | −246.36504 | 0.217 | 0.0000 |
| VASP | r2scan+rvv10 (spin) | 500 | Hg4Pt1 | 24.099 | 16 | −246.44695 |  | 0.0000 |
| VASP | r2scan+rvv10 | 500 | Hg4Pt1 | 24.099 | 16 | −246.44695 |  | 0.0000 |
| VASP | r2scan+rvv10 | 600 | Hg4Pt1 | 24.099 | 29 | −246.48363 | 0.969 | 0.0000 |
| VASP | r2scan+rvv10 (spin) | 500 | Mg1Pt7 | 15.291 | 8 | −364.15410 |  | 0.0000 |
| VASP | r2scan+rvv10 | 600 | Mg1Pt7 | 15.039 | 8 | −364.22028 | −0.031 | 0.0000 |
| VASP | r2scan+rvv10 (spin) | 500 | Mg1Pt7 | 15.039 | 16 | −364.11149 |  | 0.0000 |
| VASP | r2scan+rvv10 | 500 | Mg1Pt7 | 15.039 | 16 | −364.11149 |  | 0.0000 |
| VASP | r2scan+rvv10 | 600 | Mg1Pt7 | 15.039 | 20 | −364.26635 | 0.495 | 0.0000 |
| VASP | r2scan+rvv10 (spin) | 500 | Mg1I2 | 36.276 | 12 | −56.35275 |  | 0.0445 |
| VASP | r2scan+rvv10 | 600 | Mg1I2 | 34.425 | 7 | −56.37013 | −0.008 | 0.0004 |
| VASP | r2scan+rvv10 | 600 | Mg1I2 | 34.425 | 31 | −56.37313 | −0.014 | 0.0041 |
